# A shear to the peak of the stress for F1-1: V2Fe5Te2S8

Its self-consistent runs, the preliminary ones and those for corrections included. Energies and band edges depend on the program, functional, cutoff and k-points. This build of our DFT code has its own zero of energy, so its totals and levels can't be compared with an earlier build's, and its gaps can differ too
| Program | Functional | Cutoff (eV) | Cell | Å³/atom | k-points | Energy (eV) | Pressure (GPa) | Largest force (eV/Å) |
| --- | --- | --- | --- | --- | --- | --- | --- | --- |
| Our DFT code | r2scan+rvv10 (spin) | 500 | Fe10V4Te4S16 | 17.092 | 14 | −220.51731 | −0.215 | 0.1915 |
| Our DFT code | r2scan+rvv10 (spin) | 500 | Fe10V4Te4S16 | 17.079 | 30 | −220.55214 | −0.002 | 0.0068 |
| Our DFT code | r2scan+rvv10 (spin) | 500 | Fe10V4Te4S16 | 17.079 | 56 | −220.55293 | 0.028 | 0.0140 |
| Our DFT code | r2scan+rvv10 (spin) | 500 | Fe10V4Te4S16 | 17.079 | 48 | −220.53835 | −0.064 | 0.0021 |
| Our DFT code | r2scan+rvv10 (spin) | 500 | Fe10V4Te4S16 | 17.250 | 48 | −220.51466 | −0.728 | 0.0007 |
| Our DFT code | r2scan+rvv10 (spin) | 500 | Fe10V4Te4S16 | 17.250 | 48 | −220.51667 | −0.696 | 0.0009 |
| Our DFT code | r2scan+rvv10 (spin) | 500 | Fe10V4Te4S16 | 17.250 | 48 | −220.51210 | −0.706 | 0.0015 |
| Our DFT code | r2scan+rvv10 (spin) | 500 | Fe10V4Te4S16 | 17.063 | 48 | −220.53859 | 0.004 | 0.0019 |
| Our DFT code | r2scan+rvv10 (spin) | 500 | Fe10V4Te4S16 | 17.064 | 48 | −220.53858 | −0.001 | 0.0017 |
| Our DFT code | r2scan+rvv10 (spin) | 500 | Fe10V4Te4S16 | 17.017 | 48 | −220.34604 | 0.115 | 0.0016 |
| Our DFT code | r2scan+rvv10 (spin) | 500 | Fe10V4Te4S16 | 17.050 | 48 | −220.34746 | −0.007 | 0.0016 |
| Our DFT code | r2scan+rvv10 (spin) | 500 | Fe10V4Te4S16 | 17.046 | 48 | −220.34781 | 0.011 | 0.0015 |
| Our DFT code | r2scan+rvv10 (spin) | 500 | Fe10V4Te4S16 | 17.048 | 48 | −220.34781 | 0.002 | 0.0015 |
| Our DFT code | r2scan+rvv10 (spin) | 500 | Fe10V4Te4S16 | 17.027 | 48 | −219.82544 | 0.951 | 0.0007 |
| Our DFT code | r2scan+rvv10 (spin) | 500 | Fe10V4Te4S16 | 17.253 | 48 | −219.87444 | 0.232 | 0.0006 |
| Our DFT code | r2scan+rvv10 (spin) | 500 | Fe10V4Te4S16 | 17.328 | 48 | −219.87580 | 0.031 | 0.0016 |
| Our DFT code | r2scan+rvv10 (spin) | 500 | Fe10V4Te4S16 | 17.337 | 48 | −219.87637 | −0.006 | 0.0009 |
| Our DFT code | r2scan+rvv10 (spin) | 500 | Fe10V4Te4S16 | 17.624 | 48 | −219.24654 | −0.053 | 0.0006 |
| Our DFT code | r2scan+rvv10 (spin) | 500 | Fe10V4Te4S16 | 17.584 | 48 | −219.26630 | −0.005 | 0.0015 |
| Our DFT code | r2scan+rvv10 (spin) | 500 | Fe10V4Te4S16 | 17.585 | 48 | −219.26510 | −0.001 | 0.0011 |
| Our DFT code | r2scan+rvv10 (spin) | 500 | Fe10V4Te4S16 | 17.834 | 48 | −219.66789 | −1.056 | 0.0099 |
| Our DFT code | r2scan+rvv10 (spin) | 500 | Fe10V4Te4S16 | 17.446 | 48 | −219.90135 | −0.029 | 0.0032 |
| Our DFT code | r2scan+rvv10 (spin) | 500 | Fe10V4Te4S16 | 17.176 | 48 | −219.86125 | 1.322 | 0.0052 |
| Our DFT code | r2scan+rvv10 (spin) | 500 | Fe10V4Te4S16 | 17.440 | 48 | −219.94222 | 0.132 | 0.0051 |
| Our DFT code | r2scan+rvv10 (spin) | 500 | Fe10V4Te4S16 | 17.467 | 48 | −219.94279 | 0.054 | 0.0072 |
| Our DFT code | r2scan+rvv10 (spin) | 500 | Fe10V4Te4S16 | 17.487 | 48 | −219.94266 | 0.007 | 0.0101 |
| Our DFT code | r2scan+rvv10 (spin) | 500 | Fe10V4Te4S16 | 17.489 | 48 | −219.94267 | −0.006 | 0.0094 |
| Our DFT code | r2scan+rvv10 (spin) | 500 | Fe10V4Te4S16 | 17.488 | 48 | −219.94268 | 0.002 | 0.0101 |
| Our DFT code | r2scan+rvv10 (spin) | 500 | Fe10V4Te4S16 | 17.461 | 48 | −219.59761 | −0.041 | 0.0008 |
| Our DFT code | r2scan+rvv10 (spin) | 500 | Fe10V4Te4S16 | 17.449 | 48 | −219.59740 | −0.002 | 0.0016 |
| Our DFT code | r2scan+rvv10 (spin) | 500 | Fe10V4Te4S16 | 17.709 | 48 | −218.89378 | 0.133 | 0.0022 |
| Our DFT code | r2scan+rvv10 (spin) | 500 | Fe10V4Te4S16 | 17.751 | 48 | −218.89609 | −0.000 | 0.0082 |
| Our DFT code | r2scan+rvv10 (spin) | 500 | Fe10V4Te4S16 | 17.668 | 48 | −219.08367 | −0.009 | 0.0028 |
| Our DFT code | r2scan+rvv10 (spin) | 500 | Fe10V4Te4S16 | 17.833 | 48 | −218.70872 | 0.073 | 0.0073 |
| Our DFT code | r2scan+rvv10 (spin) | 500 | Fe10V4Te4S16 | 17.855 | 48 | −218.71020 | 0.010 | 0.0081 |

Further known sources of error: the choice of spin order or orbital filling.
